# Excerpts of the magnetic runs: Lu2Cr3I12F3 (part 3 of 4)

These runs are our DFT code's, and start from VASP's structure. Unless another functional is named they are based on r²SCAN, with a Hubbard U where the polymorph has one.

The nominal charges in Lu2Cr3I12F3 are Lu +3, Cr +3, I -1 and F -1.

Our DFT code, the lowest of the runs with spin–orbit coupling, polymorph S4. Fully relativistic potentials give this energy a zero of its own.
  R²SCAN+U gives a shell that isn't half full too little orbital moment, in an f shell by several times, so its orbital and total
  moments here are unreliable
Magnetization: |M| = 0.0000 μB,  M = (-0.0000, -0.0000, +0.0000) μB
E sigma→0 (E₀):  -528881.188000 eV
--- Hubbard shell moments (per corrected site; Tr N in electrons; μ in μ_B) ---
  shell 0 (Cr): Tr N=4.6405  μ_S=(+1.3863, +2.8742, -2.1577)  μ_L=(+0.0161, +0.0316, -0.0277)  μ=(+1.4024, +2.9059, -2.1855)
  shell 1 (Cr): Tr N=4.6438  μ_S=(+1.3844, +2.8673, -2.1523)  μ_L=(+0.0135, +0.0266, -0.0182)  μ=(+1.3979, +2.8939, -2.1705)
  shell 2 (Cr): Tr N=4.6365  μ_S=(+1.3891, +2.8777, -2.1598)  μ_L=(+0.0144, +0.0277, -0.0199)  μ=(+1.4036, +2.9054, -2.1798)
  shell 3 (Cr): Tr N=4.6388  μ_S=(+1.3887, +2.8806, -2.1619)  μ_L=(+0.0162, +0.0316, -0.0265)  μ=(+1.4050, +2.9122, -2.1884)
  shell 4 (Cr): Tr N=4.6484  μ_S=(+1.3820, +2.8643, -2.1501)  μ_L=(+0.0154, +0.0283, -0.0224)  μ=(+1.3974, +2.8925, -2.1725)
  (the other shells' lines are left out)



Our DFT code, high-frequency dielectric tensor by linear response in HSE06, polymorph S4, and the hybrid's share of exact exchange
  4.044    0.063    0.410
  0.063    4.404   -0.105
  0.410   -0.105    3.932
3 / trace = 3 / 12.381 = 0.242
Our DFT code warned that the k-mesh looks too coarse for this response.

On the structure relaxed in r2SCAN+EpsX+D4, polymorph S4 (80 atoms, P1, 34.908 Å³ an atom). The gaps are between the points of a coarse k-mesh, and so are upper limits
method and order                E (eV)         gap (eV)  net moment (μB)  moments (μB)
r2SCAN+EpsX+D4, lowest order    -529652.37806  2.888     0.0              Cr |m| 3.18 to 3.21 I |m| 0.00 to 0.11
r2SCAN+EpsX+D4, parallel spins  -529652.37033  2.771     36.0             Cr |m| 3.18 to 3.20 I |m| 0.00 to 0.11
HSE06+D4, lowest order          -529023.95045  2.072     0.0              Cr |m| 3.15 to 3.17 I |m| 0.00 to 0.10

The lowest order's own cell after that relaxation, and its moments over 0.3 μB, polymorph S4
a =   2.4837  11.5454  -0.0168  (Å; length 11.810)
b =  -6.2042   3.5466  13.2042  (Å; length 15.014)
c =   9.6601  -7.9813  13.1588  (Å; length 18.171)
element  fractional position   moment (μB)
Cr       0.2182 0.9891 0.2980  +3.19
Cr       0.5534 0.9936 0.3012  +3.19
Cr       0.4174 0.9791 0.7066  +3.21
Cr       0.7585 0.9849 0.7090  +3.20
Cr       0.8192 0.9890 0.5038  +3.19
Cr       0.1539 0.9838 0.5016  +3.18
Cr       0.7182 0.4892 0.7980  -3.19
Cr       0.0534 0.4936 0.8012  -3.19
Cr       0.9174 0.4792 0.2066  -3.21
Cr       0.2585 0.4849 0.2090  -3.20
Cr       0.3191 0.4891 0.0038  -3.19
Cr       0.6539 0.4838 0.0016  -3.18

Starting structure, polymorph S5, as r²SCAN+rVV10 relaxed it
atoms  volume (Å³ an atom)
40     34.734

Our DFT code, linear response in r²SCAN+U, polymorph S5, in a first state, with U in = Cr 4.0 eV, cell repeated 1×1×1
Crystal: 40 atoms, lattice volume = 1389.339 Å³
Cr (atom 6 and its equivalents): n₀ = 4.6572, χ₀ = -0.3422 eV⁻¹, χ = -0.1489 eV⁻¹, U = 3.796 eV
Cr (atom 7 and its equivalents): n₀ = 4.6553, χ₀ = -0.3425 eV⁻¹, χ = -0.1490 eV⁻¹, U = 3.792 eV
Cr (atom 8 and its equivalents): n₀ = 4.6706, χ₀ = -0.3394 eV⁻¹, χ = -0.1482 eV⁻¹, U = 3.802 eV
Cr (atom 9 and its equivalents): n₀ = 4.6663, χ₀ = -0.3393 eV⁻¹, χ = -0.1483 eV⁻¹, U = 3.794 eV
Cr (atom 10 and its equivalents): n₀ = 4.6583, χ₀ = -0.3417 eV⁻¹, χ = -0.1489 eV⁻¹, U = 3.792 eV
Cr (atom 11 and its equivalents): n₀ = 4.6645, χ₀ = -0.3421 eV⁻¹, χ = -0.1489 eV⁻¹, U = 3.791 eV

Our DFT code, linear response in r²SCAN+U, polymorph S5, in the lowest state of the search below, with U in = Cr 3.79 eV, cell repeated 1×1×1
Crystal: 40 atoms, lattice volume = 1389.339 Å³
Cr (atom 6 and its equivalents): n₀ = 4.6570, χ₀ = -0.3493 eV⁻¹, χ = -0.1506 eV⁻¹, U = 3.778 eV
Cr (atom 7 and its equivalents): n₀ = 4.6552, χ₀ = -0.3496 eV⁻¹, χ = -0.1507 eV⁻¹, U = 3.774 eV
Cr (atom 8 and its equivalents): n₀ = 4.6708, χ₀ = -0.3465 eV⁻¹, χ = -0.1499 eV⁻¹, U = 3.785 eV
Cr (atom 9 and its equivalents): n₀ = 4.6664, χ₀ = -0.3464 eV⁻¹, χ = -0.1501 eV⁻¹, U = 3.777 eV
Cr (atom 10 and its equivalents): n₀ = 4.6583, χ₀ = -0.3488 eV⁻¹, χ = -0.1506 eV⁻¹, U = 3.774 eV
Cr (atom 11 and its equivalents): n₀ = 4.6646, χ₀ = -0.3491 eV⁻¹, χ = -0.1507 eV⁻¹, U = 3.773 eV

U by element, polymorph S5. The U used comes from the state before the last search, as the mean over that element's sites, and the last column is how far it moves when recalculated in that search's lowest state
element  U used (eV)  from             change (eV)
Cr       3.79         linear response  -0.01

Occupation-matrix control in r²SCAN+U, polymorph S5, Cr with 3 electrons: 12 of 12 starts converged, and the lowest 10 end within 1 meV an ion of each other
above lowest (eV an ion)  gap (eV)  moments (μB)
0.0000                    0.97      Cr |m| 3.49 to 3.50 I |m| 0.02 to 0.19

Our DFT code, U-ramping in r²SCAN+U, polymorph S5 (some columns)
ramp step   1: up U = 0.0000 eV  F+E_penalty+E_count = -264845.51843592 eV  (n_scf = 27, accepted)
ramp step   2: up U = 0.2500 eV  F+E_penalty+E_count = -264844.68049225 eV  (n_scf = 12, accepted)
ramp step   3: up U = 0.5000 eV  F+E_penalty+E_count = -264843.85180763 eV  (n_scf = 12, accepted)
ramp step   4: up U = 1.0000 eV  F+E_penalty+E_count = -264842.22324890 eV  (n_scf = 13, accepted)
ramp step   5: up U = 1.5000 eV  F+E_penalty+E_count = -264840.63510831 eV  (n_scf = 13, accepted)
ramp step   6: up U = 2.2500 eV  F+E_penalty+E_count = -264838.33450153 eV  (n_scf = 14, accepted)
ramp step   7: up U = 3.0000 eV  F+E_penalty+E_count = -264836.13947989 eV  (n_scf = 14, accepted)
ramp step   8: up U = 3.7500 eV  F+E_penalty+E_count = -264834.05633525 eV  (n_scf = 14, accepted)
ramp step   9: up U = 3.7900 eV  F+E_penalty+E_count = -264833.94844200 eV  (n_scf = 9, accepted)

The routes to the ground state at that U, polymorph S5. Each is named for its start, which the run is free to leave. The fillings tried have the nominal charge's count of electrons, or one within an electron of it. Where none of them beat the state that the search began with, an element's lowest filling is that state's
route                          E (eV)         gap (eV)  moments (μB)
lowest of all                  -264833.94844  0.973     Cr +3.50,+3.50,+3.49,+3.49,+3.49,+3.49 I |m| 0.02 to 0.19
each element's lowest filling  -264833.94844  0.973     Cr +3.50,+3.50,+3.49,+3.49,+3.49,+3.49 I |m| 0.02 to 0.19
Our code's search              -264833.94844  0.973     Cr +3.50,+3.50,+3.49,+3.49,+3.49,+3.49 I |m| 0.02 to 0.19
U-ramping                      -264833.94844  0.973     Cr +3.50,+3.50,+3.49,+3.49,+3.49,+3.49 I |m| 0.02 to 0.19

Unlike fillings after relaxation of the cell and atoms in r²SCAN+U+D4, polymorph S5. The spin orders are calculated on filling 1
state      atoms  volume (Å³ an atom)  space group  E (eV)         gap (eV)  moments (μB)
filling 1  40     35.757               P1           -264838.2685   0.787     Cr +3.60,+3.60,+3.58,+3.58,+3.59,+3.58 I |m| 0.02 to 0.22
filling 2  40     35.489               P1           -264831.21515  0.714     Cr +1.43,+3.60,+1.41,+1.38,+1.40,+1.40 I |m| 0.01 to 0.19

The same in HSE06+D4, polymorph S5
state      E (eV)         gap (eV)  moments (μB)
filling 1  -264511.42823  1.722     Cr +3.26,+3.26,+3.25,+3.25,+3.25,+3.24 I |m| 0.01 to 0.13
filling 2  -264505.59086  1.919     Cr +1.12,+3.26,+1.12,+1.09,+1.10,+1.11 I |m| 0.00 to 0.11

The primitive cell to which the supercells and wavevectors below refer, and its spins, polymorph S5
a =  10.6607  -0.0227   0.0116  (Å; length 10.661)
b =   4.2658  11.0673   0.0406  (Å; length 11.861)
c =   3.1161   0.9768  12.1192  (Å; length 12.551)
element  fractional position   moment (μB)
Cr       0.2984 0.4263 0.2927  +3.60
Cr       0.2946 0.7733 0.2898  +3.60
Cr       0.5013 0.8318 0.4969  +3.58
Cr       0.5039 0.1657 0.4995  +3.58
Cr       0.7058 0.2268 0.7049  +3.59
Cr       0.7048 0.5652 0.7015  +3.58

Collinear spin orders in r²SCAN+U, polymorph S5: the lowest 14 of 33, each against parallel spins in its own supercell (rows of the matrix on the primitive cell)
supercell    spins         above parallel (meV a primitive cell)  gap (eV)
100/010/002  uuuuuudddddd  -1.395                                 0.83
200/010/001  uuuuuudddddd  8.051                                  0.87
101/011/002  uuuuuudddddd  52.311                                 0.97
100/010/001  uuuudu        77.452                                 0.85
100/010/001  uuuuud        80.222                                 0.82
100/010/001  uduuuu        83.272                                 0.85
101/011/002  uuduuudduddd  84.470                                 0.98
101/011/002  udduudduuddu  84.511                                 0.99
100/011/002  uuudddddduuu  85.090                                 1.00
101/011/002  uuuuuddddddu  115.959                                0.96
101/011/002  uudddddduuuu  121.831                                0.98
100/010/001  uududd        129.124                                0.96
100/010/001  uuuddu        130.203                                0.91
100/010/001  uuuddd        132.172                                0.96

The order that is called the lowest from here on, polymorph S5
uuuuuudddddd in 100/010/002
By total energy a primitive cell, a run in another supercell lies below it, because the two supercells' parallel starts differ by more than its lead over that run. That can come from their k-meshes, or from a parallel start trapped in a higher state, which would flatter its supercell's orders, so this order may not be the lowest.

Heisenberg fit, E = −Σ J s·s′ over pairs of unit spins within 8.5 Å, polymorph S5: 33 orders, rms energy 150.317 meV, rms miss of an order that is left out 3.964 meV
pair   distance (Å)  pairs a cell  J (meV)         error (meV)
Cr–Cr  3.98–4.00     2             16.026          0.431
Cr–Cr  4.04–4.08     4             16.705          0.233
Cr–Cr  4.10–4.10     1             18.164          0.710
Cr–Cr  6.84–6.89     2             1.845           0.494
Cr–Cr  6.90–6.95     4             1.953           0.273
Cr–Cr  6.97–7.00     3             1.927           0.328
Cr–Cr  7.14–7.16     2             1.422           0.397
Cr–Cr  7.77–7.77     1             not determined
Cr–Cr  7.83–7.87     4             -0.011          0.256
Cr–Cr  7.88–7.91     2             0.008           0.338
Cr–Cr  7.94–7.94     1             not determined
Cr–Cr  8.01–8.05     4             0.220           0.246
Cr–Cr  8.08–8.12     3             0.508           0.268
Cr–Cr  8.17–8.17     1             not determined
Cr–Cr  8.26–8.26     1             not determined

Our DFT code, HSE06, polymorph S5, the lowest order, run in supercell 100/010/002
Crystal: 80 atoms, lattice volume = 2860.565 Å³
Magnetization: 0.0000 μB (634.0000 up, 634.0000 down)
Absolute magnetization: 49.4720 μB (∫|ρ↑−ρ↓|, with the PAW one-centre terms)
E sigma→0 (E₀):  -529002.579236 eV

Our DFT code, HSE06, polymorph S5, a rival (uuuuuu in 100/010/001), run in supercell 100/010/002
Crystal: 80 atoms, lattice volume = 2860.565 Å³
Magnetization: 36.0000 μB (652.0000 up, 616.0000 down)
Absolute magnetization: 49.5016 μB (∫|ρ↑−ρ↓|, with the PAW one-centre terms)
E sigma→0 (E₀):  -529002.579633 eV

That rival above the lowest order, polymorph S5. It is the closest among the orders that fit one supercell with the lowest, kept their moments before the hybrid and differ from it in the fitted pairs' alignments. The hybrid's difference is rounded to a hundredth of a meV
functional  meV a primitive cell
r²SCAN+U    1.395
HSE06       -0.200



The lowest order after its own relaxation in r²SCAN+U+D4, polymorph S5. A supercell has its own k-mesh, so this energy doesn't compare with the primitive cell's
state         atoms  volume (Å³ an atom)  space group  E (eV)         gap (eV)  moments (μB)
lowest order  80     35.757               P1           -529676.54158  0.827     Cr |m| 3.58 to 3.60 I |m| 0.01 to 0.21



Our DFT code, the lowest of the runs with spin–orbit coupling, polymorph S5. Fully relativistic potentials give this energy a zero of its own.
  R²SCAN+U gives a shell that isn't half full too little orbital moment, in an f shell by several times, so its orbital and total
  moments here are unreliable
Magnetization: |M| = 0.0000 μB,  M = (-0.0000, -0.0000, +0.0000) μB
E sigma→0 (E₀):  -528881.240304 eV
--- Hubbard shell moments (per corrected site; Tr N in electrons; μ in μ_B) ---
  shell 0 (Cr): Tr N=4.6385  μ_S=(-2.2583, -3.0979, +0.3638)  μ_L=(-0.0198, -0.0324, +0.0037)  μ=(-2.2781, -3.1303, +0.3675)
  shell 1 (Cr): Tr N=4.6374  μ_S=(-2.2643, -3.1018, +0.3627)  μ_L=(-0.0280, -0.0313, +0.0054)  μ=(-2.2923, -3.1331, +0.3681)
  shell 2 (Cr): Tr N=4.6487  μ_S=(-2.2507, -3.0859, +0.3621)  μ_L=(-0.0226, -0.0302, +0.0042)  μ=(-2.2734, -3.1161, +0.3663)
  shell 3 (Cr): Tr N=4.6465  μ_S=(-2.2499, -3.0840, +0.3616)  μ_L=(-0.0223, -0.0291, +0.0036)  μ=(-2.2722, -3.1130, +0.3652)
  shell 4 (Cr): Tr N=4.6379  μ_S=(-2.2547, -3.0892, +0.3617)  μ_L=(-0.0294, -0.0310, +0.0047)  μ=(-2.2841, -3.1202, +0.3664)
  (the other shells' lines are left out)



Our DFT code, high-frequency dielectric tensor by linear response in HSE06, polymorph S5, and the hybrid's share of exact exchange
  4.151    0.121    0.375
  0.121    4.410   -0.137
  0.375   -0.137    3.925
3 / trace = 3 / 12.486 = 0.24
Our DFT code warned that the k-mesh looks too coarse for this response.

On the structure relaxed in r2SCAN+EpsX+D4, polymorph S5 (80 atoms, P1, 34.885 Å³ an atom). The gaps are between the points of a coarse k-mesh, and so are upper limits
method and order                E (eV)         gap (eV)  net moment (μB)  moments (μB)
r2SCAN+EpsX+D4, lowest order    -529652.73711  2.789     0.0              Cr |m| 3.19 to 3.21 I |m| 0.00 to 0.11
r2SCAN+EpsX+D4, parallel spins  -529652.7379   2.77      36.0             Cr |m| 3.19 to 3.20 I |m| 0.01 to 0.11
HSE06+D4, lowest order          -529023.96918  1.991     0.0              Cr |m| 3.16 to 3.17 I |m| 0.00 to 0.10

The lowest order's own cell after that relaxation, and its moments over 0.3 μB, polymorph S5
a =  10.5443   0.0109  -0.0071  (Å; length 10.544)
b =   4.2539  11.0149   0.0384  (Å; length 11.808)
c =  -4.4162   1.9629  24.0489  (Å; length 24.530)
element  fractional position   moment (μB)
Cr       0.4478 0.4271 0.1473  +3.20
Cr       0.4428 0.7702 0.1461  +3.21
Cr       0.7496 0.8321 0.2485  +3.19
Cr       0.7534 0.1646 0.2494  +3.19
Cr       0.0550 0.2287 0.3512  +3.19
Cr       0.0523 0.5649 0.3499  +3.19
Cr       0.9478 0.4271 0.6473  -3.20
Cr       0.9428 0.7702 0.6461  -3.21
Cr       0.2496 0.8321 0.7486  -3.19
Cr       0.2534 0.1646 0.7494  -3.19
Cr       0.5550 0.2287 0.8512  -3.19
Cr       0.5523 0.5649 0.8499  -3.19

Starting structure, polymorph S6, as r²SCAN+rVV10 relaxed it
atoms  volume (Å³ an atom)
40     34.911

Our DFT code, linear response in r²SCAN+U, polymorph S6, in a first state, with U in = Cr 4.0 eV, cell repeated 1×1×1
Crystal: 40 atoms, lattice volume = 1396.443 Å³
Cr (atom 6 and its equivalents): n₀ = 4.6573, χ₀ = -0.3422 eV⁻¹, χ = -0.1488 eV⁻¹, U = 3.797 eV
Cr (atom 7 and its equivalents): n₀ = 4.6587, χ₀ = -0.3424 eV⁻¹, χ = -0.1488 eV⁻¹, U = 3.798 eV
Cr (atom 8 and its equivalents): n₀ = 4.6699, χ₀ = -0.3396 eV⁻¹, χ = -0.1483 eV⁻¹, U = 3.798 eV
Cr (atom 9 and its equivalents): n₀ = 4.6697, χ₀ = -0.3394 eV⁻¹, χ = -0.1483 eV⁻¹, U = 3.797 eV
Cr (atom 10 and its equivalents): n₀ = 4.6592, χ₀ = -0.3418 eV⁻¹, χ = -0.1487 eV⁻¹, U = 3.800 eV
Cr (atom 11 and its equivalents): n₀ = 4.6644, χ₀ = -0.3415 eV⁻¹, χ = -0.1486 eV⁻¹, U = 3.800 eV

Our DFT code, linear response in r²SCAN+U, polymorph S6, in the lowest state of the search below, with U in = Cr 3.8 eV, cell repeated 1×1×1
Crystal: 40 atoms, lattice volume = 1396.443 Å³
Cr (atom 6 and its equivalents): n₀ = 4.6572, χ₀ = -0.3490 eV⁻¹, χ = -0.1505 eV⁻¹, U = 3.780 eV
Cr (atom 7 and its equivalents): n₀ = 4.6587, χ₀ = -0.3491 eV⁻¹, χ = -0.1505 eV⁻¹, U = 3.780 eV
Cr (atom 8 and its equivalents): n₀ = 4.6701, χ₀ = -0.3463 eV⁻¹, χ = -0.1499 eV⁻¹, U = 3.781 eV
Cr (atom 9 and its equivalents): n₀ = 4.6699, χ₀ = -0.3462 eV⁻¹, χ = -0.1499 eV⁻¹, U = 3.781 eV
Cr (atom 10 and its equivalents): n₀ = 4.6592, χ₀ = -0.3485 eV⁻¹, χ = -0.1503 eV⁻¹, U = 3.783 eV
Cr (atom 11 and its equivalents): n₀ = 4.6645, χ₀ = -0.3482 eV⁻¹, χ = -0.1503 eV⁻¹, U = 3.782 eV

U by element, polymorph S6. The U used comes from the state before the last search, as the mean over that element's sites, and the last column is how far it moves when recalculated in that search's lowest state
element  U used (eV)  from             change (eV)
Cr       3.8          linear response  -0.02

Occupation-matrix control in r²SCAN+U, polymorph S6, Cr with 3 electrons: 12 of 12 starts converged, and the lowest 10 end within 1 meV an ion of each other
above lowest (eV an ion)  gap (eV)  moments (μB)
0.0000                    0.90      Cr |m| 3.48 to 3.50 I |m| 0.01 to 0.19

Our DFT code, U-ramping in r²SCAN+U, polymorph S6 (some columns)
ramp step   1: up U = 0.0000 eV  F+E_penalty+E_count = -264845.56701682 eV  (n_scf = 25, accepted)
ramp step   2: up U = 0.2500 eV  F+E_penalty+E_count = -264844.72907934 eV  (n_scf = 12, accepted)
ramp step   3: up U = 0.5000 eV  F+E_penalty+E_count = -264843.90034276 eV  (n_scf = 12, accepted)
ramp step   4: up U = 1.0000 eV  F+E_penalty+E_count = -264842.27149043 eV  (n_scf = 13, accepted)
ramp step   5: up U = 1.5000 eV  F+E_penalty+E_count = -264840.68278468 eV  (n_scf = 13, accepted)
ramp step   6: up U = 2.2500 eV  F+E_penalty+E_count = -264838.38080785 eV  (n_scf = 14, accepted)
ramp step   7: up U = 3.0000 eV  F+E_penalty+E_count = -264836.18384308 eV  (n_scf = 14, accepted)
ramp step   8: up U = 3.7500 eV  F+E_penalty+E_count = -264834.09832149 eV  (n_scf = 14, accepted)
ramp step   9: up U = 3.8000 eV  F+E_penalty+E_count = -264833.96333650 eV  (n_scf = 9, accepted)

The routes to the ground state at that U, polymorph S6. Each is named for its start, which the run is free to leave. The fillings tried have the nominal charge's count of electrons, or one within an electron of it. Where none of them beat the state that the search began with, an element's lowest filling is that state's
route                          E (eV)         gap (eV)  moments (μB)
lowest of all                  -264833.96334  0.895     Cr +3.50,+3.50,+3.49,+3.49,+3.49,+3.49 I |m| 0.01 to 0.19
each element's lowest filling  -264833.96332  0.893     Cr +3.50,+3.50,+3.49,+3.49,+3.49,+3.49 I |m| 0.01 to 0.19
Our code's search              -264833.96334  0.895     Cr +3.50,+3.50,+3.49,+3.49,+3.49,+3.49 I |m| 0.01 to 0.19
U-ramping                      -264833.96334  0.895     Cr +3.50,+3.50,+3.49,+3.49,+3.49,+3.49 I |m| 0.01 to 0.19

The state that goes on, after relaxation of the cell and atoms in r²SCAN+U+D4, polymorph S6
state      atoms  volume (Å³ an atom)  space group  E (eV)         gap (eV)  moments (μB)
filling 1  40     36.016               P1           -264838.19008  0.757     Cr +3.59,+3.59,+3.57,+3.58,+3.58,+3.58 I |m| 0.02 to 0.21

The primitive cell to which the supercells and wavevectors below refer, and its spins, polymorph S6
a =   8.3990   0.0072  -0.0122  (Å; length 8.399)
b =   0.0220  11.8479  -0.0076  (Å; length 11.848)
c =   1.3606   5.7919  14.4718  (Å; length 15.647)
element  fractional position   moment (μB)
Cr       0.5047 0.8293 0.9920  +3.59
Cr       0.4987 0.1738 0.9901  +3.59
Cr       0.7065 0.2346 0.1939  +3.57
Cr       0.7106 0.5690 0.1969  +3.58
Cr       0.9169 0.6338 0.3992  +3.58
Cr       0.9110 0.9714 0.3961  +3.58

Collinear spin orders in r²SCAN+U, polymorph S6: the lowest 14 of 27, each against parallel spins in its own supercell (rows of the matrix on the primitive cell)
supercell    spins         above parallel (meV a primitive cell)  gap (eV)
101/010/002  uudddddduuuu  -5.761                                 0.90
200/010/001  uuuuuudddddd  -4.358                                 0.89
100/010/002  uudddddduuuu  -2.882                                 0.82
101/010/002  udddddduuuuu  68.511                                 0.94
100/010/001  uduuuu        75.142                                 0.85
101/010/002  uuuuuudddddd  86.728                                 0.93
101/010/002  uudduudduudd  91.492                                 0.93
100/010/001  uudddd        94.706                                 0.88
100/010/001  uuuudd        97.798                                 0.86
100/010/001  udduud        111.378                                1.01
100/010/001  uuduud        111.828                                0.89
101/010/002  uuudduddduud  112.406                                0.97
200/010/001  udduudduuddu  116.939                                1.01
101/010/002  ududdududuud  120.081                                0.98

The order that is called the lowest from here on, polymorph S6
uudddddduuuu in 101/010/002

Heisenberg fit, E = −Σ J s·s′ over pairs of unit spins within 9.75 Å, polymorph S6: 27 orders, rms energy 141.183 meV, rms miss of an order that is left out 3.526 meV
pair   distance (Å)  pairs a cell  J (meV)         error (meV)
Cr–Cr  3.98–4.07     7             17.767          0.231
Cr–Cr  6.85–6.94     7             2.047           0.138
Cr–Cr  6.98–6.98     1             2.332           0.706
Cr–Cr  7.11–7.13     2             1.708           0.401
Cr–Cr  7.28–7.35     6             0.576           0.188
Cr–Cr  7.78–7.87     3             -3.860          0.353
Cr–Cr  8.13–8.23     2             0.084           0.388
Cr–Cr  8.37–8.40     8             -0.501          0.106
Cr–Cr  9.14–9.24     9             -0.039          0.122
Cr–Cr  9.24–9.34     6             -0.337          0.144
Cr–Cr  9.37–9.37     1             not determined

Our DFT code, HSE06, polymorph S6, the lowest order, run in supercell 101/010/002
Crystal: 80 atoms, lattice volume = 2881.319 Å³
Magnetization: 0.0000 μB (634.0000 up, 634.0000 down)
Absolute magnetization: 49.3816 μB (∫|ρ↑−ρ↓|, with the PAW one-centre terms)
E sigma→0 (E₀):  -529002.579591 eV

Our DFT code, HSE06, polymorph S6, a rival (uuuuuu in 100/010/001), run in supercell 101/010/002
Crystal: 80 atoms, lattice volume = 2881.319 Å³
Magnetization: 36.0000 μB (652.0000 up, 616.0000 down)
Absolute magnetization: 49.4022 μB (∫|ρ↑−ρ↓|, with the PAW one-centre terms)
E sigma→0 (E₀):  -529002.572527 eV


Classical Monte Carlo on the fitted couplings, without anisotropy, polymorph S6. Those that aren't determined keep the damped fit's own values. The order parameter m is the root of the spins' share in their strongest wavevector, and the other columns are the largest cell's. χ is from the net moment's mean square with nothing subtracted, so in a cell with a net moment it grows with the cell
T (K)  m, 576 spins  m, 1152 spins  m, 3456 spins  C (k_B a spin)  χ (μB/T a spin)  net moment / saturation  wavevector
7.05   0.878         0.857          0.893          1.17            0.291            0.013                    0.5 0 0.5
9.35   0.661         0.830          0.827          1.01            0.292            0.015                    0.5 0 0.5
11.6   0.656         0.801          0.770          0.96            0.226            0.015                    0.5 0 0.5
15.3   0.649         0.716          0.725          1.11            0.292            0.020                    0.5 0 0.5
20     0.633         0.627          0.542          1.41            0.309            0.023                    0.5 0 0.333
25.2   0.562         0.589          0.427          0.88            0.287            0.025                    0.5 0 0.167
33.4   0.494         0.434          0.463          1.06            0.258            0.027                    0.5 0 0.5
44.4   0.378         0.323          0.240          1.34            0.382            0.037                    0.5 0 0.167
54.8   0.324         0.243          0.168          1.00            0.29             0.037                    0.417 0 0.5

Peaks in that Monte Carlo, polymorph S6
spins  peak of m's variance (K)  maximum of smoothed C (K)  its height (k_B a spin)
576    12.13                     58.9                       1.21
1152   35.37                     58.9                       1.22
3456   22.49                     44.4                       1.19
peak of m's variance for 8 sets of couplings drawn from the fit's errors, each cooled through half as many temperatures, 576 spins (K): 19.85, 12.64, 7.17, 20.46, 22.49, 16.86, 21.11, 6.99
their standard deviation (K): 6.26
m at the lowest temperature (2 K), from the smallest cell to the largest: 0.948, 0.956, 0.960
the largest cell's strongest wavevector at the 25 temperatures below the peak: 0.5 0 0.5 at 22; 0.5 0 0.333 at 3
its highest m there: 0.960

The lowest order after its own relaxation in r²SCAN+U+D4, polymorph S6. A supercell has its own k-mesh, so this energy doesn't compare with the primitive cell's
state         atoms  volume (Å³ an atom)  space group  E (eV)         gap (eV)  moments (μB)
lowest order  80     36.016               P1           -529676.40044  0.9       Cr |m| 3.58 to 3.59 I |m| 0.01 to 0.21


Our DFT code, the lowest of the runs with spin–orbit coupling, polymorph S6. Fully relativistic potentials give this energy a zero of its own.
  R²SCAN+U gives a shell that isn't half full too little orbital moment, in an f shell by several times, so its orbital and total
  moments here are unreliable
Magnetization: |M| = 0.0000 μB,  M = (-0.0000, -0.0000, -0.0000) μB
E sigma→0 (E₀):  -528881.137356 eV
--- Hubbard shell moments (per corrected site; Tr N in electrons; μ in μ_B) ---
  shell 0 (Cr): Tr N=4.6369  μ_S=(+2.8130, +2.5853, -0.4528)  μ_L=(+0.0282, +0.0239, -0.0054)  μ=(+2.8412, +2.6092, -0.4583)
  shell 1 (Cr): Tr N=4.6387  μ_S=(+2.8136, +2.5871, -0.4518)  μ_L=(+0.0335, +0.0303, -0.0048)  μ=(+2.8471, +2.6174, -0.4566)
  shell 2 (Cr): Tr N=4.6493  μ_S=(-2.8008, -2.5743, +0.4507)  μ_L=(-0.0296, -0.0252, +0.0060)  μ=(-2.8304, -2.5995, +0.4567)
  shell 3 (Cr): Tr N=4.6484  μ_S=(-2.8016, -2.5747, +0.4508)  μ_L=(-0.0296, -0.0248, +0.0056)  μ=(-2.8312, -2.5994, +0.4564)
  shell 4 (Cr): Tr N=4.6398  μ_S=(-2.8116, -2.5849, +0.4516)  μ_L=(-0.0341, -0.0304, +0.0049)  μ=(-2.8457, -2.6152, +0.4564)
  (the other shells' lines are left out)



